# Phonons of TiH2 in DFT: Y2Ti3Pb3H30

Calculated with VASP (r²SCAN+rVV10) and phonopy.

## The displacements

| Run | Atom | Displacement (Å) | Energy above the undisplaced cell (meV) | Restoring force over displacement (eV/Å²) | Electronic steps |
| --- | --- | --- | --- | --- | --- |
| 1 | H 1 | 0.0000 0.0141 0.0141 | 1.05 | 5.966 | 14 |
| 2 | Ti 55 | 0.0000 0.0141 0.0141 | 2.50 | 12.806 | 15 |
| 3 | H 1 | 0.0000 −0.0141 −0.0141 | 1.05 | 5.958 | 14 |
| 4 | Ti 55 | 0.0000 −0.0141 −0.0141 | 2.50 | 13.124 | 14 |

## The run that the report quotes

```
DAV:   8    -0.632429409536E+03    0.14514E-03   -0.75274E-03 16752   0.618E-01    0.195E-01
DAV:   9    -0.632430087511E+03   -0.67797E-03   -0.37736E-03 16640   0.327E-01    0.121E-01
DAV:  10    -0.632430047669E+03    0.39842E-04   -0.10203E-03 16584   0.236E-01    0.751E-02
DAV:  11    -0.632429992751E+03    0.54918E-04   -0.51118E-04 16648   0.133E-01    0.338E-02
DAV:  12    -0.632429995600E+03   -0.28491E-05   -0.17054E-04 16632   0.748E-02    0.180E-02
DAV:  13    -0.632430006633E+03   -0.11033E-04   -0.71383E-05 15456   0.410E-02    0.950E-03
DAV:  14    -0.632430007766E+03   -0.11337E-05   -0.16357E-05  9592   0.294E-02
   1 F= -.63243001E+03 E0= -.63230234E+03  d E =-.255326E+00
```

```
  FREE ENERGIE OF THE ION-ELECTRON SYSTEM (eV)
  ---------------------------------------------------
  free  energy   TOTEN  =      -632.43000777 eV

  energy  without entropy=     -632.17468199  energy(sigma->0) =     -632.30234488
 POSITION                                       TOTAL-FORCE (eV/Angst)
 -----------------------------------------------------------------------------------
      3.29526      3.29526      3.29526        -0.018379     -0.023830     -0.023830
      3.29526      5.49210      5.49210         0.000330      0.002237      0.002237
      3.29526      7.68894      7.68894         0.022286     -0.027034     -0.027034
      5.49210      3.29526      5.49210         0.001226     -0.000029      0.001228
      5.49210      5.49210      7.68894        -0.001009      0.001193     -0.000144
      5.49210      7.68894      9.88578         0.000100      0.000166      0.000001
      7.68894      3.29526      7.68894         0.000231     -0.005405     -0.004982
      7.68894      5.49210      9.88578         0.001448     -0.000729     -0.001290
      7.68894      7.68894     12.08262        -0.001418     -0.001129     -0.000929
      5.49210      5.49210      3.29526         0.001226      0.001228     -0.000029
      5.49210      7.68894      5.49210        -0.001009     -0.000144      0.001193
      5.49210      9.88578      7.68894         0.000100      0.000001      0.000166
      7.68894      5.49210      5.49210        -0.000094      0.000069      0.000069
      7.68894      7.68894      7.68894        -0.000003      0.000001      0.000001
      7.68894      9.88578      9.88578         0.000054     -0.000038     -0.000038
      9.88578      5.49210      7.68894        -0.000538     -0.000684      0.000795
      9.88578      7.68894      9.88578         0.000141      0.000090     -0.000034
      9.88578      9.88578     12.08262         0.000748      0.000720     -0.000870
      7.68894      7.68894      3.29526         0.000231     -0.004982     -0.005405
      7.68894      9.88578      5.49210         0.001448     -0.001290     -0.000729
      7.68894     12.08262      7.68894        -0.001418     -0.000929     -0.001129
      9.88578      7.68894      5.49210        -0.000538      0.000795     -0.000684
      9.88578      9.88578      7.68894         0.000141     -0.000034      0.000090
      9.88578     12.08262      9.88578         0.000748     -0.000870      0.000720
     12.08262      7.68894      7.68894        -0.000051     -0.000532     -0.000532
     12.08262      9.88578      9.88578        -0.000015     -0.000649     -0.000649
     12.08262     12.08262     12.08262        -0.000010     -0.000650     -0.000650
      1.09842      1.09842      1.09842        -0.022286     -0.027034     -0.027034
      1.09842      3.29526      3.29526         0.018379     -0.023830     -0.023830
      1.09842      5.49210      5.49210        -0.000330      0.002237      0.002237
      3.29526      1.09842      3.29526        -0.000231     -0.004982     -0.005405
      3.29526      3.29526      5.49210        -0.001448     -0.001290     -0.000729
      3.29526      5.49210      7.68894         0.001418     -0.000929     -0.001129
      5.49210      1.09842      5.49210         0.001009     -0.000144      0.001193
      5.49210      3.29526      7.68894        -0.000100      0.000001      0.000166
      5.49210      5.49210      9.88578        -0.001226      0.001228     -0.000029
      3.29526      3.29526      1.09842        -0.000231     -0.005405     -0.004982
      3.29526      5.49210      3.29526        -0.001448     -0.000729     -0.001290
      3.29526      7.68894      5.49210         0.001418     -0.001129     -0.000929
      5.49210      3.29526      3.29526         0.000015     -0.000649     -0.000649
      5.49210      5.49210      5.49210         0.000010     -0.000650     -0.000650
      5.49210      7.68894      7.68894         0.000051     -0.000532     -0.000532
      7.68894      3.29526      5.49210        -0.000748      0.000720     -0.000870
      7.68894      5.49210      7.68894         0.000538     -0.000684      0.000795
      7.68894      7.68894      9.88578        -0.000141      0.000090     -0.000034
      5.49210      5.49210      1.09842         0.001009      0.001193     -0.000144
      5.49210      7.68894      3.29526        -0.000100      0.000166      0.000001
      5.49210      9.88578      5.49210        -0.001226     -0.000029      0.001228
      7.68894      5.49210      3.29526        -0.000748     -0.000870      0.000720
      7.68894      7.68894      5.49210         0.000538      0.000795     -0.000684
      7.68894      9.88578      7.68894        -0.000141     -0.000034      0.000090
      9.88578      5.49210      5.49210         0.000094      0.000069      0.000069
      9.88578      7.68894      7.68894         0.000003      0.000001      0.000001
      9.88578      9.88578      9.88578        -0.000054     -0.000038     -0.000038
      2.19684      2.18270      2.18270         0.000000      0.185601      0.185601
      2.19684      4.39368      4.39368         0.000000     -0.025760     -0.025760
      2.19684      6.59052      6.59052         0.000000     -0.024458     -0.024458
      4.39368      2.19684      4.39368        -0.013117      0.007577     -0.012771
      4.39368      4.39368      6.59052        -0.000569      0.000803      0.001337
      4.39368      6.59052      8.78736         0.011718     -0.012069      0.008151
      6.59052      2.19684      6.59052        -0.011718      0.008151     -0.012069
      6.59052      4.39368      8.78736         0.013117     -0.012771      0.007577
      6.59052      6.59052     10.98420         0.000569      0.001337      0.000803
      4.39368      4.39368      2.19684        -0.013117     -0.012771      0.007577
      4.39368      6.59052      4.39368        -0.000569      0.001337      0.000803
      4.39368      8.78736      6.59052         0.011718      0.008151     -0.012069
      6.59052      4.39368      4.39368        -0.000869      0.001713      0.001713
      6.59052      6.59052      6.59052         0.002664      0.001870      0.001870
      6.59052      8.78736      8.78736         0.000310      0.001377      0.001377
      8.78736      4.39368      6.59052         0.000000      0.000709      0.000919
      8.78736      6.59052      8.78736         0.000000     -0.004540      0.000141
      8.78736      8.78736     10.98420         0.000000      0.000527     -0.004205
      6.59052      6.59052      2.19684        -0.011718     -0.012069      0.008151
      6.59052      8.78736      4.39368         0.013117      0.007577     -0.012771
      6.59052     10.98420      6.59052         0.000569      0.000803      0.001337
      8.78736      6.59052      4.39368         0.000000      0.000919      0.000709
      8.78736      8.78736      6.59052         0.000000      0.000141     -0.004540
      8.78736     10.98420      8.78736         0.000000     -0.004205      0.000527
     10.98420      6.59052      6.59052        -0.002664      0.001870      0.001870
     10.98420      8.78736      8.78736        -0.000310      0.001377      0.001377
     10.98420     10.98420     10.98420         0.000869      0.001713      0.001713
 -----------------------------------------------------------------------------------
    total drift:                               -0.000000     -0.001587     -0.001587
```

## Frequencies at the wave vectors that the supercell holds, in THz

(0.000, 0.000, −0.333): 4.43 4.43 8.75 35.00 35.00 37.87 38.65 39.90 39.90

(0.333, 0.333, 0.000): 5.46 5.46 9.28 35.92 35.92 35.92 39.95 40.48 40.48

(0.000, −0.333, 0.333): 6.28 8.27 8.67 35.31 36.64 38.18 38.40 39.36 41.58
